# HSE06 in a strained film for F1-1: BaCaPb4Br2O5

Its self-consistent runs, the preliminary ones and those for corrections included. Energies and band edges depend on the cutoff and k-points, and different programs and functionals share no zero. A gap that is reported also takes in k-points off these meshes
| Program | Functional | Cutoff (eV) | Cell | Å³/atom | k-points | Energy (eV) | Band edges on its mesh (eV) | Pressure (GPa) | Largest force (eV/Å) |
| --- | --- | --- | --- | --- | --- | --- | --- | --- | --- |
| Our DFT code | r2scan+rvv10 | 500 | Ba4Ca4Pb16O20Br8 | 23.042 | 15 | −255554.75622 | 6.2486 9.1821 | −0.203 | 0.0022 |
| Our DFT code | r2scan+rvv10 | 500 | Ba4Ca4Pb16O20Br8 | 23.274 | 15 | −255554.73134 | 6.1254 9.0641 | −0.351 | 0.0012 |
| Our DFT code | r2scan+rvv10 | 500 | Ba4Ca4Pb16O20Br8 | 23.274 | 15 | −255554.72041 | 6.1301 9.0633 | −0.542 | 0.0007 |
| Our DFT code | r2scan+rvv10 | 500 | Ba4Ca4Pb16O20Br8 | 23.274 | 15 | −255554.70962 | 6.1403 9.0720 | −0.587 | 0.0011 |
| Our DFT code | r2scan+rvv10 | 500 | Ba4Ca4Pb16O20Br8 | 22.929 | 15 | −255554.74589 | 6.2994 9.2346 | 0.095 | 0.0019 |
| Our DFT code | r2scan+rvv10 | 500 | Ba4Ca4Pb16O20Br8 | 23.156 | 15 | −255554.73375 | 6.1985 9.1266 | −0.491 | 0.0021 |
| Our DFT code | hse06 | 500 | Ba4Ca4Pb16O20Br8 | 23.042 | 3 | −255307.87147 | 5.9330 9.4736 |  |  |
| Our DFT code | r2scan+rvv10 | 500 | Ba4Ca4Pb16O20Br8 | 22.929 | 6 | −255554.74523 | 6.3088 9.2352 |  |  |
| Our DFT code | r2scan+rvv10 | 500 | Ba4Ca4Pb16O20Br8 | 23.042 | 6 | −255554.75564 | 6.2584 9.1779 |  |  |
| Our DFT code | r2scan+rvv10 | 500 | Ba4Ca4Pb16O20Br8 | 23.156 | 6 | −255554.73315 | 6.2086 9.1207 |  |  |
| Our DFT code | hse06 | 500 | Ba4Ca4Pb16O20Br8 | 22.929 | 3 | −255307.83685 | 5.9908 9.5331 |  |  |
| Our DFT code | hse06 | 500 | Ba4Ca4Pb16O20Br8 | 23.042 | 3 | −255307.88747 | 5.9402 9.4893 |  |  |
| Our DFT code | hse06 | 500 | Ba4Ca4Pb16O20Br8 | 23.156 | 3 | −255307.90542 | 5.8903 9.4455 |  |  |
